# More states and competing phases in DFT: Na3Li3In3Ga3Cu4C4

DFT here is VASP in r²SCAN+rVV10.

LiGaCu2, as DFT relaxed it:
Fm-3m; a 5.789, b 5.789, c 5.789, α 90.0, β 90.0, γ 90.0
Li 4b 0.500 0.000 0.000
Ga 4a 0.000 0.000 0.000
Cu 8c 0.250 0.750 0.750
Li has 8 neighbours at 2.51 Å; Ga has 14 neighbours at 2.51–2.89 Å; Cu has 14 neighbours at 2.51–2.89 Å.

The relaxation of LiGaCu2 on the coarser k-mesh, printed by the script:
step  energy/eV  volume/Å³  force/(eV/Å)  pressure/GPa  cycles
   1  -36.86946     49.602             0        -2.135      13
   2  -36.87699     48.513             0           0.1      11

VASP's OSZICAR for LiGaCu2, on the final 10×10×10 k-mesh:
       N       E                     dE             d eps       ncg     rms          rms(c)
DAV:   1    -0.368994006307E+02   -0.36899E+02   -0.83162E-01  4536   0.822E+00    0.367E+00
DAV:   2    -0.368877146573E+02    0.11686E-01   -0.18345E-01  4648   0.710E+00    0.287E+00
DAV:   3    -0.368817262485E+02    0.59884E-02   -0.42911E-02  3424   0.358E+00    0.244E+00
DAV:   4    -0.368824052009E+02   -0.67895E-03   -0.75991E-03  3944   0.121E+00    0.133E+00
DAV:   5    -0.368831011680E+02   -0.69597E-03   -0.28120E-03  3640   0.512E-01    0.265E+00
DAV:   6    -0.368821220323E+02    0.97914E-03   -0.14788E-03  3808   0.177E-01    0.694E-01
DAV:   7    -0.368820376344E+02    0.84398E-04   -0.32084E-05  3648   0.344E-02    0.365E-01
DAV:   8    -0.368819915135E+02    0.46121E-04   -0.53716E-06  3976   0.164E-02    0.139E-01
DAV:   9    -0.368819766176E+02    0.14896E-04   -0.91297E-07  2952   0.709E-03    0.509E-02
DAV:  10    -0.368819719180E+02    0.46996E-05   -0.16531E-07  2624   0.330E-03    0.212E-02
DAV:  11    -0.368819692384E+02    0.26796E-05   -0.66481E-08  1888   0.216E-03    0.457E-03
DAV:  12    -0.368819686474E+02    0.59098E-06   -0.21582E-08  1608   0.151E-03
   1 F= -.36881969E+02 E0= -.36878194E+02  d E =-.755011E-02

LiC12, as DFT relaxed it:
P6/mmm; a 4.275, b 4.275, c 6.930, α 90.0, β 90.0, γ 120.0
Li 1a 0.000 0.000 0.000
C 12n 0.667 0.667 0.733
Li has 12 C at 2.34 Å; C–C contacts of 1.42–1.43 Å.

The relaxation of LiC12 on the coarser k-mesh, printed by the script:
step   energy/eV  volume/Å³  force/(eV/Å)  pressure/GPa  cycles
   1  -122.87585    111.487        0.0198        -1.053       7
   2   -122.8805    110.401        0.0093        -0.142       8
   3  -122.88092    109.697        0.0016         0.065       8

VASP's OSZICAR for LiC12, on the final 9×9×5 k-mesh:
       N       E                     dE             d eps       ncg     rms          rms(c)
DAV:   1    -0.122864185911E+03   -0.12286E+03   -0.19840E+00  3884   0.153E+01    0.122E+00
DAV:   2    -0.122852021806E+03    0.12164E-01   -0.57321E-02  4440   0.136E+00    0.669E-01
DAV:   3    -0.122849125515E+03    0.28963E-02   -0.15780E-02  4276   0.803E-01    0.103E-01
DAV:   4    -0.122849344767E+03   -0.21925E-03   -0.13204E-03  4392   0.182E-01    0.521E-02
DAV:   5    -0.122849408426E+03   -0.63659E-04   -0.55977E-05  4520   0.523E-02    0.913E-03
DAV:   6    -0.122849414249E+03   -0.58229E-05   -0.11044E-05  3624   0.173E-02    0.352E-03
DAV:   7    -0.122849413618E+03    0.63116E-06   -0.76174E-07  2544   0.735E-03
   1 F= -.12284941E+03 E0= -.12284621E+03  d E =-.641723E-02

NaLi2In2, as DFT relaxed it:
R-3m; a 4.820, b 4.820, c 15.386, α 90.0, β 90.0, γ 120.0
Na 3a 0.000 0.000 0.000
Li 6c 0.333 0.667 0.075
In 6c 0.667 0.333 0.126
Na has 14 neighbours at 3.01–3.39 Å; Li has 8 neighbours at 2.82–3.09 Å; In has 11 neighbours at 2.89–3.39 Å (uncounted ones from 3.45).

The relaxation of NaLi2In2 on the coarser k-mesh, printed by the script:
step  energy/eV  volume/Å³  force/(eV/Å)  pressure/GPa  cycles
   1  -57.38924    104.238        0.1011        -0.263      10
   2  -57.38935    102.167         0.103         0.367      11
   3  -57.39327    103.169        0.0054        -0.034      13

VASP's OSZICAR for NaLi2In2, on the final 9×8×7 k-mesh:
       N       E                     dE             d eps       ncg     rms          rms(c)
DAV:   1    -0.574009103162E+02   -0.57401E+02   -0.13149E+00 27720   0.872E+00    0.228E+00
DAV:   2    -0.574128639609E+02   -0.11954E-01   -0.12211E-01 33048   0.521E+00    0.165E+00
DAV:   3    -0.574173900714E+02   -0.45261E-02   -0.97342E-03 30584   0.179E+00    0.424E-01
DAV:   4    -0.574182323926E+02   -0.84232E-03   -0.11926E-03 32032   0.611E-01    0.929E-02
DAV:   5    -0.574182489203E+02   -0.16528E-04   -0.13836E-04 30560   0.230E-01    0.279E-02
DAV:   6    -0.574181907522E+02    0.58168E-04   -0.32122E-05 27384   0.766E-02    0.535E-03
DAV:   7    -0.574181787907E+02    0.11961E-04   -0.57278E-06 23416   0.221E-02    0.229E-03
DAV:   8    -0.574181747509E+02    0.40398E-05   -0.49963E-07 16800   0.149E-02    0.685E-04
DAV:   9    -0.574181787294E+02   -0.39785E-05   -0.19460E-07 15512   0.147E-02    0.437E-04
DAV:  10    -0.574181778348E+02    0.89462E-06   -0.12532E-07 14624   0.135E-02
   1 F= -.57418178E+02 E0= -.57415019E+02  d E =-.631807E-02

Li2Ga3Cu7, as DFT relaxed it:
Fmmm; a 5.604, b 5.895, c 17.592, α 90.0, β 90.0, γ 90.0
Li 8i 0.000 0.000 0.668
Ga 4b 0.500 0.000 0.000
Ga 8i 0.500 0.000 0.667
Cu 8f 0.250 0.750 0.750
Cu 16j 0.250 0.250 0.583
Cu 4a 0.000 0.000 0.000
Li has 10 neighbours at 2.50–2.80 Å; Ga has 14 neighbours at 2.50–2.95 Å; Cu has 10 or 14 neighbours at 2.50–2.95 Å (uncounted ones from 2.93).

The relaxation of Li2Ga3Cu7 on the coarser k-mesh, printed by the script:
step   energy/eV  volume/Å³  force/(eV/Å)  pressure/GPa  cycles
   1  -116.75769    146.972        0.0537        -1.301      22
   2  -116.76753     146.13         0.028        -0.646      14
   3  -116.77517    144.941        0.0216         0.319      14
   4  -116.77852     144.48        0.0236         0.677      14
   5  -116.78337    144.857        0.0173         0.417      13
   6  -116.78264    145.484        0.0067         0.024      14
   7  -116.78236    145.908        0.0106        -0.429      15
   8  -116.78347    145.409        0.0037        -0.104      15
   9  -116.78365    145.273        0.0008         0.024      15

VASP's OSZICAR for Li2Ga3Cu7, on the final 8×8×4 k-mesh:
       N       E                     dE             d eps       ncg     rms          rms(c)
DAV:   1    -0.117455903323E+03   -0.11746E+03   -0.61452E+00 13796   0.350E+01    0.109E+01
DAV:   2    -0.117117130042E+03    0.33877E+00   -0.57697E+00 12232   0.482E+01    0.767E+00
DAV:   3    -0.116772166095E+03    0.34496E+00   -0.23056E+00 11928   0.286E+01    0.295E+00
DAV:   4    -0.116753839311E+03    0.18327E-01   -0.46983E-01 13784   0.113E+01    0.266E+00
DAV:   5    -0.116777354951E+03   -0.23516E-01   -0.20102E-01 15288   0.399E+00    0.334E+00
DAV:   6    -0.116780692684E+03   -0.33377E-02   -0.44559E-02 14774   0.197E+00    0.468E+00
DAV:   7    -0.116781024260E+03   -0.33158E-03   -0.53814E-02 13880   0.394E+00    0.282E+00
DAV:   8    -0.116779977482E+03    0.10468E-02   -0.18411E-02 14572   0.129E+00    0.249E+00
DAV:   9    -0.116781095664E+03   -0.11182E-02   -0.42937E-03 16828   0.697E-01    0.338E+00
DAV:  10    -0.116777315781E+03    0.37799E-02   -0.57734E-03 12876   0.148E+00    0.118E+00
DAV:  11    -0.116777259751E+03    0.56030E-04   -0.19092E-03 13830   0.310E-01    0.900E-01
DAV:  12    -0.116777142015E+03    0.11774E-03   -0.13458E-04 15176   0.640E-02    0.678E-01
DAV:  13    -0.116777485408E+03   -0.34339E-03   -0.10285E-04 12726   0.178E-01    0.117E+00
DAV:  14    -0.116776789942E+03    0.69547E-03   -0.24698E-04 12356   0.210E-01    0.167E-01
DAV:  15    -0.116776859969E+03   -0.70027E-04   -0.42501E-05 13284   0.840E-02    0.136E-01
DAV:  16    -0.116776814215E+03    0.45754E-04   -0.20161E-05 12120   0.408E-02    0.514E-02
DAV:  17    -0.116776790208E+03    0.24007E-04   -0.12403E-05 10460   0.527E-02    0.229E-02
DAV:  18    -0.116776787972E+03    0.22359E-05   -0.79995E-06  8782   0.290E-02
   1 F= -.11677679E+03 E0= -.11677021E+03  d E =-.131529E-01

Na3In2, as DFT relaxed it:
R-3m; a 5.139, b 5.139, c 16.568, α 90.0, β 90.0, γ 120.0
Na 6c 0.333 0.667 0.071
Na 3a 0.000 0.000 0.000
In 6c 0.667 0.333 0.136
Na has 8 or 11 neighbours at 3.16–3.78 Å (uncounted ones from 3.63); In has 14 neighbours at 3.13–3.73 Å.

The relaxation of Na3In2 on the coarser k-mesh, printed by the script:
step  energy/eV  volume/Å³  force/(eV/Å)  pressure/GPa  cycles
   1  -55.27153    127.214        0.0903        -0.051      10
   2  -55.27043    124.686        0.1054         0.396      11
   3  -55.27466    125.749        0.0931         0.099      13
   4  -55.27657     126.33        0.0152          0.03      13

VASP's OSZICAR for Na3In2, on the final 9×8×6 k-mesh:
       N       E                     dE             d eps       ncg     rms          rms(c)
DAV:   1    -0.552887981049E+02   -0.55289E+02   -0.12547E+00 24432   0.123E+01    0.128E+00
DAV:   2    -0.552985166708E+02   -0.97186E-02   -0.18833E-01 30624   0.679E+00    0.118E+00
DAV:   3    -0.553012693416E+02   -0.27527E-02   -0.12360E-02 30016   0.204E+00    0.618E-01
DAV:   4    -0.553016845370E+02   -0.41520E-03   -0.27310E-03 29068   0.544E-01    0.777E-02
DAV:   5    -0.553015633158E+02    0.12122E-03   -0.30072E-04 28792   0.416E-01    0.222E-02
DAV:   6    -0.553014611377E+02    0.10218E-03   -0.52704E-05 29884   0.142E-01    0.123E-02
DAV:   7    -0.553014643135E+02   -0.31758E-05   -0.37363E-06 18032   0.540E-02    0.556E-03
DAV:   8    -0.553014756591E+02   -0.11346E-04   -0.11001E-06 14380   0.228E-02    0.125E-03
DAV:   9    -0.553014767871E+02   -0.11280E-05   -0.56980E-07 12232   0.306E-02
   1 F= -.55301477E+02 E0= -.55297654E+02  d E =-.764602E-02

Li3Ga2Cu, as DFT relaxed it:
I41/amd (origin choice 1); a 4.230, b 4.230, c 18.159, α 90.0, β 90.0, γ 90.0
Li 8e 0.000 0.000 0.832
Li 4b 0.500 0.500 0.000
Ga 8e 0.000 0.500 0.580
Cu 4a 0.000 0.000 0.000
Li has 10 or 12 neighbours at 2.57–3.05 Å (uncounted ones from 2.99); Ga has 13 neighbours at 2.57–2.99 Å (uncounted ones from 3.09); Cu has 14 neighbours at 2.57–3.05 Å.

The relaxation of Li3Ga2Cu on the coarser k-mesh, printed by the script:
step  energy/eV  volume/Å³  force/(eV/Å)  pressure/GPa  cycles
   1  -93.03382    163.095         0.029        -0.347      17
   2  -93.02744    159.855        0.0302         0.872      14
   3  -93.03985    162.236        0.0203        -0.061      12
   4  -93.04064    162.198        0.0052         0.032      11
   5  -93.09577    162.198        0.1032        -0.048      17
   6  -93.08403    158.976        0.1012         1.203      17
   7  -93.09894    162.122        0.0264        -0.055      17
   8  -93.10097    162.181        0.0053         0.155      12
   9   -93.1004    162.761        0.0069        -0.251      15
  10  -93.10075    162.488        0.0018        -0.173      13

VASP's OSZICAR for Li3Ga2Cu, on the final 8×8×4 k-mesh:
       N       E                     dE             d eps       ncg     rms          rms(c)
DAV:   1    -0.935886539487E+02   -0.93589E+02   -0.41412E+00  9072   0.220E+01    0.798E+00
DAV:   2    -0.938561664667E+02   -0.26751E+00   -0.72741E+00  7952   0.336E+01    0.114E+01
DAV:   3    -0.931388113694E+02    0.71736E+00   -0.14359E+00  7768   0.137E+01    0.426E+00
DAV:   4    -0.931174251709E+02    0.21386E-01   -0.69556E-01 10696   0.716E+00    0.311E+00
DAV:   5    -0.931059304134E+02    0.11495E-01   -0.23598E-01  9120   0.397E+00    0.401E+00
DAV:   6    -0.931024767013E+02    0.34537E-02   -0.31603E-02  8624   0.610E-01    0.561E+00
DAV:   7    -0.931081635310E+02   -0.56868E-02   -0.21310E-02 10016   0.419E-01    0.320E+00
DAV:   8    -0.931069026771E+02    0.12609E-02   -0.15496E-03  8792   0.166E-01    0.124E+00
DAV:   9    -0.931067258957E+02    0.17678E-03   -0.12802E-04  7984   0.443E-02    0.106E+00
DAV:  10    -0.931061332722E+02    0.59262E-03   -0.18084E-04  8008   0.649E-02    0.220E-01
DAV:  11    -0.931062539503E+02   -0.12068E-03   -0.22357E-05  6952   0.234E-02    0.197E-01
DAV:  12    -0.931061695676E+02    0.84383E-04   -0.35463E-06  5736   0.102E-02    0.256E-02
DAV:  13    -0.931061750522E+02   -0.54846E-05   -0.78624E-07  4936   0.549E-03    0.379E-03
DAV:  14    -0.931061719476E+02    0.31046E-05   -0.57230E-07  4456   0.781E-03
   1 F= -.93106172E+02 E0= -.93100749E+02  d E =-.108457E-01

GaCu4, as DFT relaxed it:
Pnma; a 4.459, b 4.179, c 12.688, α 90.0, β 90.0, γ 90.0
Ga 4c 0.331 0.250 0.399
Cu 4c 0.338 0.250 0.000
Cu 4c 0.330 0.250 0.199
Cu 4c 0.338 0.250 0.601
Cu 4c 0.341 0.250 0.800
Ga has 12 neighbours at 2.53–2.61 Å; Cu has 12 neighbours at 2.52–2.61 Å.

The relaxation of GaCu4 on the coarser k-mesh, printed by the script:
step   energy/eV  volume/Å³  force/(eV/Å)  pressure/GPa  cycles
   1  -214.41787    240.106        0.0733        -2.425      36
   2  -214.45826      236.1        0.0123         0.292      18
   3  -214.45849    236.467        0.0075         0.027      22

VASP's OSZICAR for GaCu4, on the final 8×8×3 k-mesh:
       N       E                     dE             d eps       ncg     rms          rms(c)
DAV:   1    -0.215566614092E+03   -0.21557E+03   -0.98904E+00 16464   0.249E+01    0.137E+01
DAV:   2    -0.214834688155E+03    0.73193E+00   -0.98602E+00 14648   0.385E+01    0.816E+00
DAV:   3    -0.214574417190E+03    0.26027E+00   -0.24014E+00 14608   0.279E+01    0.376E+00
DAV:   4    -0.214522732734E+03    0.51684E-01   -0.36029E-01 18416   0.111E+01    0.291E+00
DAV:   5    -0.214539515714E+03   -0.16783E-01   -0.16915E-01 22536   0.196E+00    0.375E+00
DAV:   6    -0.214544345547E+03   -0.48298E-02   -0.42657E-02 19520   0.142E+00    0.657E+00
DAV:   7    -0.214545818872E+03   -0.14733E-02   -0.68352E-02 19824   0.222E+00    0.323E+00
DAV:   8    -0.214546612720E+03   -0.79385E-03   -0.22831E-02 24572   0.859E-01    0.237E+00
DAV:   9    -0.214548108346E+03   -0.14956E-02   -0.38063E-03 23904   0.461E-01    0.423E+00
DAV:  10    -0.214546401767E+03    0.17066E-02   -0.24990E-03 20048   0.523E-01    0.214E+00
DAV:  11    -0.214544941220E+03    0.14605E-02   -0.13781E-03 17912   0.368E-01    0.458E-01
DAV:  12    -0.214545085067E+03   -0.14385E-03   -0.49970E-04 22808   0.131E-01    0.558E-01
DAV:  13    -0.214544931257E+03    0.15381E-03   -0.12857E-04 19888   0.923E-02    0.316E-01
DAV:  14    -0.214545014518E+03   -0.83261E-04   -0.59590E-05 15896   0.144E-01    0.326E-01
DAV:  15    -0.214544847403E+03    0.16711E-03   -0.79719E-05 16088   0.892E-02    0.190E-01
DAV:  16    -0.214544865627E+03   -0.18224E-04   -0.38506E-05 16156   0.401E-02    0.140E-01
DAV:  17    -0.214544839379E+03    0.26248E-04   -0.67580E-06 10752   0.185E-02    0.162E-01
DAV:  18    -0.214544847944E+03   -0.85652E-05   -0.65471E-06 10268   0.169E-02    0.132E-01
DAV:  19    -0.214544883008E+03   -0.35063E-04   -0.37595E-06 10140   0.120E-02    0.621E-02
DAV:  20    -0.214544885171E+03   -0.21637E-05   -0.31020E-06 10000   0.900E-03
   1 F= -.21454489E+03 E0= -.21452990E+03  d E =-.299730E-01

Li5Ga4, as DFT relaxed it:
P-3m1; a 4.310, b 4.310, c 8.206, α 90.0, β 90.0, γ 120.0
Li 2d 0.333 0.667 0.120
Li 2d 0.333 0.667 0.447
Li 1a 0.000 0.000 0.000
Ga 2d 0.333 0.667 0.778
Ga 2c 0.000 0.000 0.334
Li has 11 or 14 neighbours at 2.63–3.17 Å (uncounted ones from 3.10); Ga has 14 neighbours at 2.63–3.10 Å.

The relaxation of Li5Ga4 on the coarser k-mesh, printed by the script:
step  energy/eV  volume/Å³  force/(eV/Å)  pressure/GPa  cycles
   1  -67.50008    133.423        0.0829        -0.899      16
   2  -67.50438    130.773        0.0741         0.169      15
   3  -67.50569    131.508        0.0167             0      18
   4  -67.50582    131.977        0.0072         -0.21      13

VASP's OSZICAR for Li5Ga4, on the final 9×9×4 k-mesh:
       N       E                     dE             d eps       ncg     rms          rms(c)
DAV:   1    -0.675064017469E+02   -0.67506E+02   -0.21677E+00  5112   0.224E+01    0.678E+00
DAV:   2    -0.675120811892E+02   -0.56794E-02   -0.29317E-01  6256   0.763E+00    0.491E+00
DAV:   3    -0.675328993668E+02   -0.20818E-01   -0.17598E-01  6344   0.361E+00    0.394E+00
DAV:   4    -0.675334276142E+02   -0.52825E-03   -0.10635E-02  5256   0.833E-01    0.469E+00
DAV:   5    -0.675263252631E+02    0.71024E-02   -0.32616E-02  5472   0.464E+00    0.119E+00
DAV:   6    -0.675263712692E+02   -0.46006E-04   -0.11088E-02  4960   0.172E+00    0.834E-01
DAV:   7    -0.675263681713E+02    0.30979E-05   -0.93480E-04  6488   0.474E-01    0.354E-01
DAV:   8    -0.675264353489E+02   -0.67178E-04   -0.10735E-03  5424   0.773E-01    0.988E-01
DAV:   9    -0.675259352029E+02    0.50015E-03   -0.33237E-04  6712   0.336E-01    0.274E-01
DAV:  10    -0.675259357386E+02   -0.53567E-06   -0.18993E-04  5440   0.160E-01    0.544E-02
DAV:  11    -0.675258925068E+02    0.43232E-04   -0.34526E-05  5576   0.945E-02    0.448E-02
DAV:  12    -0.675258760119E+02    0.16495E-04   -0.67111E-05  5120   0.110E-01    0.400E-02
DAV:  13    -0.675258936200E+02   -0.17608E-04   -0.18415E-05  5000   0.500E-02    0.416E-02
DAV:  14    -0.675258834606E+02    0.10159E-04   -0.94090E-07  3312   0.318E-02    0.876E-03
DAV:  15    -0.675258813874E+02    0.20732E-05   -0.17496E-06  3112   0.208E-02
   1 F= -.67525881E+02 E0= -.67522579E+02  d E =-.660547E-02

Ga3Cu8, as DFT relaxed it:
C2/m; a 8.240, b 3.604, c 9.225, α 90.0, β 104.1, γ 90.0
Ga 2a 0.000 0.000 0.000
Ga 4i 0.901 0.000 0.358
Cu 4i 0.725 0.000 0.088
Cu 4i 0.546 0.000 0.818
Cu 4i 0.820 0.000 0.729
Cu 4i 0.634 0.000 0.453
Ga has 12 neighbours at 2.53–2.73 Å; Cu has 12 neighbours at 2.53–2.63 Å.

The relaxation of Ga3Cu8 on the coarser k-mesh, printed by the script:
step   energy/eV  volume/Å³  force/(eV/Å)  pressure/GPa  cycles
   1  -118.46456    134.568        0.0585         -2.09      25
   2  -118.48258    132.464        0.0175         0.911      13
   3  -118.48507    132.885        0.0076        -0.104      14
   4  -118.48598    132.934         0.003         -0.29      22
   5  -118.48622    132.677        0.0027         0.149      18
   6  -118.48619    132.763        0.0007         0.167      14
   7  -118.48432    133.337        0.0064        -0.695      21
   8  -118.48607    132.867        0.0007        -0.008      15

VASP's OSZICAR for Ga3Cu8, on the final 10×8×4 k-mesh:
       N       E                     dE             d eps       ncg     rms          rms(c)
DAV:   1    -0.119389127929E+03   -0.11939E+03   -0.66856E+00 33712   0.392E+01    0.127E+01
DAV:   2    -0.118870223065E+03    0.51890E+00   -0.67953E+00 28544   0.593E+01    0.871E+00
DAV:   3    -0.118476062107E+03    0.39416E+00   -0.20087E+00 27856   0.376E+01    0.329E+00
DAV:   4    -0.118434246732E+03    0.41815E-01   -0.40630E-01 32512   0.134E+01    0.253E+00
DAV:   5    -0.118464885272E+03   -0.30639E-01   -0.23847E-01 41216   0.424E+00    0.335E+00
DAV:   6    -0.118468949985E+03   -0.40647E-02   -0.60847E-02 32616   0.317E+00    0.506E+00
DAV:   7    -0.118465937230E+03    0.30128E-02   -0.61532E-02 34920   0.447E+00    0.292E+00
DAV:   8    -0.118467830420E+03   -0.18932E-02   -0.23970E-02 35760   0.991E-01    0.294E+00
DAV:   9    -0.118469953109E+03   -0.21227E-02   -0.32285E-03 31864   0.118E+00    0.386E+00
DAV:  10    -0.118466395125E+03    0.35580E-02   -0.42872E-03 29656   0.168E+00    0.234E+00
DAV:  11    -0.118465292241E+03    0.11029E-02   -0.36172E-03 37656   0.916E-01    0.110E+00
DAV:  12    -0.118465107355E+03    0.18489E-03   -0.10339E-03 35400   0.190E-01    0.832E-01
DAV:  13    -0.118464711514E+03    0.39584E-03   -0.11472E-04 31264   0.146E-01    0.457E-01
DAV:  14    -0.118464784224E+03   -0.72710E-04   -0.17726E-04 34288   0.204E-01    0.739E-01
DAV:  15    -0.118464457339E+03    0.32689E-03   -0.24444E-04 27936   0.172E-01    0.143E-01
DAV:  16    -0.118464527464E+03   -0.70125E-04   -0.22692E-05 26272   0.577E-02    0.263E-01
DAV:  17    -0.118464461056E+03    0.66408E-04   -0.19014E-05 27016   0.418E-02    0.118E-01
DAV:  18    -0.118464433076E+03    0.27980E-04   -0.21094E-05 28136   0.683E-02    0.722E-02
DAV:  19    -0.118464410607E+03    0.22469E-04   -0.32100E-05 30072   0.433E-02    0.252E-02
DAV:  20    -0.118464405905E+03    0.47010E-05   -0.59795E-06 17472   0.278E-02    0.160E-02
DAV:  21    -0.118464408248E+03   -0.23429E-05   -0.47591E-07 15384   0.641E-03
   1 F= -.11846441E+03 E0= -.11845698E+03  d E =-.148507E-01

LiGa2Cu5, as DFT relaxed it:
P4/mmm; a 4.066, b 4.066, c 5.839, α 90.0, β 90.0, γ 90.0
Li 1c 0.500 0.500 0.000
Ga 1a 0.000 0.000 0.000
Ga 1d 0.500 0.500 0.500
Cu 4i 0.500 0.000 0.251
Cu 1b 0.000 0.000 0.500
Li has 12 neighbours at 2.51–2.88 Å (uncounted ones from 2.92); Ga has 14 neighbours at 2.50–2.92 Å; Cu has 12 or 14 neighbours at 2.50–2.93 Å (uncounted ones from 2.92).

The relaxation of LiGa2Cu5 on the coarser k-mesh, printed by the script:
step  energy/eV  volume/Å³  force/(eV/Å)  pressure/GPa  cycles
   1  -79.86154     97.541        0.0462        -1.279      21
   2  -79.86767     96.547        0.0125         0.084      13
   3   -79.8684     96.558        0.0062         0.082      12

VASP's OSZICAR for LiGa2Cu5, on the final 8×8×6 k-mesh:
       N       E                     dE             d eps       ncg     rms          rms(c)
DAV:   1    -0.802015993453E+02   -0.80202E+02   -0.33822E+00  9192   0.208E+01    0.810E+00
DAV:   2    -0.800312882698E+02    0.17031E+00   -0.29089E+00  8128   0.295E+01    0.471E+00
DAV:   3    -0.798909242226E+02    0.14036E+00   -0.65617E-01  8800   0.175E+01    0.270E+00
DAV:   4    -0.798845012076E+02    0.64230E-02   -0.12156E-01  9952   0.791E+00    0.268E+00
DAV:   5    -0.798903140088E+02   -0.58128E-02   -0.56855E-02 11600   0.159E+00    0.273E+00
DAV:   6    -0.798907968477E+02   -0.48284E-03   -0.60449E-03  9440   0.540E-01    0.262E+00
DAV:   7    -0.798927870904E+02   -0.19902E-02   -0.28935E-03  8176   0.680E-01    0.168E+00
DAV:   8    -0.798878273235E+02    0.49598E-02   -0.74092E-03  8872   0.228E+00    0.295E+00
DAV:   9    -0.798871767867E+02    0.65054E-03   -0.39174E-03  9192   0.393E-01    0.395E-01
DAV:  10    -0.798871856589E+02   -0.88721E-05   -0.16330E-04  8184   0.981E-02    0.443E-01
DAV:  11    -0.798872626198E+02   -0.76961E-04   -0.16553E-04  8200   0.196E-01    0.126E+00
DAV:  12    -0.798873037128E+02   -0.41093E-04   -0.39821E-05  8752   0.495E-02    0.109E+00
DAV:  13    -0.798872315183E+02    0.72195E-04   -0.73894E-05  8456   0.844E-02    0.141E+00
DAV:  14    -0.798871518464E+02    0.79672E-04   -0.61880E-04  7728   0.341E-01    0.105E-01
DAV:  15    -0.798871484607E+02    0.33857E-05   -0.85237E-05  9400   0.833E-02    0.122E-01
DAV:  16    -0.798871348899E+02    0.13571E-04   -0.28609E-05  8360   0.480E-02    0.442E-02
DAV:  17    -0.798871385308E+02   -0.36409E-05   -0.17983E-05  7792   0.352E-02    0.871E-03
DAV:  18    -0.798871445141E+02   -0.59832E-05   -0.11225E-06  4272   0.140E-02    0.210E-02
DAV:  19    -0.798871369428E+02    0.75712E-05   -0.22562E-07  3968   0.680E-03    0.122E-02
DAV:  20    -0.798871396371E+02   -0.26943E-05   -0.98470E-08  3784   0.367E-03    0.139E-03
DAV:  21    -0.798871399440E+02   -0.30687E-06   -0.34656E-08  3760   0.217E-03
   1 F= -.79887140E+02 E0= -.79880887E+02  d E =-.125053E-01

LiGa, as DFT relaxed it:
Fd-3m (origin choice 1); a 6.138, b 6.138, c 6.138, α 90.0, β 90.0, γ 90.0
Li 8a 0.500 0.000 0.500
Ga 8b 0.000 0.000 0.500
Li has 14 neighbours at 2.66–3.07 Å; Ga has 14 neighbours at 2.66–3.07 Å.

The relaxation of LiGa on the coarser k-mesh, printed by the script:
step  energy/eV  volume/Å³  force/(eV/Å)  pressure/GPa  cycles
   1  -31.49376     58.972             0        -1.124      11
   2  -31.49722       57.8             0        -0.055      13

VASP's OSZICAR for LiGa, on the final 9×9×9 k-mesh:
       N       E                     dE             d eps       ncg     rms          rms(c)
DAV:   1    -0.315429200132E+02   -0.31543E+02   -0.88752E-01  3336   0.696E+00    0.539E+00
DAV:   2    -0.315349302036E+02    0.79898E-02   -0.66491E-02  3368   0.315E+00    0.390E+00
DAV:   3    -0.315416625788E+02   -0.67324E-02   -0.14376E-02  2696   0.981E-01    0.247E+00
DAV:   4    -0.315445198273E+02   -0.28572E-02   -0.47314E-03  2520   0.922E-01    0.388E+00
DAV:   5    -0.315406347894E+02    0.38850E-02   -0.13559E-03  2640   0.365E-01    0.182E+00
DAV:   6    -0.315402725603E+02    0.36223E-03   -0.89778E-05  2792   0.495E-02    0.923E-01
DAV:   7    -0.315400617349E+02    0.21083E-03   -0.61432E-06  2720   0.197E-02    0.358E-01
DAV:   8    -0.315400242573E+02    0.37478E-04   -0.13212E-06  2584   0.123E-02    0.189E-01
DAV:   9    -0.315400004636E+02    0.23794E-04   -0.23685E-07  2088   0.549E-03    0.692E-02
DAV:  10    -0.315399908562E+02    0.96074E-05   -0.13130E-07  1952   0.283E-03    0.117E-02
DAV:  11    -0.315399882949E+02    0.25613E-05   -0.29903E-08  1176   0.203E-03    0.376E-04
DAV:  12    -0.315399876966E+02    0.59827E-06   -0.10854E-08  1144   0.112E-03
   1 F= -.31539988E+02 E0= -.31538337E+02  d E =-.330146E-02

GaCu5, as DFT relaxed it:
P-62m; a 4.406, b 4.406, c 4.185, α 90.0, β 90.0, γ 120.0
Ga 1b 0.000 0.000 0.500
Cu 3f 0.665 0.000 0.000
Cu 2d 0.667 0.333 0.500
Ga has 12 neighbours at 2.54–2.56 Å; Cu has 12 neighbours at 2.54–2.56 Å.

The relaxation of GaCu5 on the coarser k-mesh, printed by the script:
step  energy/eV  volume/Å³  force/(eV/Å)  pressure/GPa  cycles
   1  -64.20687     71.645         0.019        -2.972      19
   2  -64.22171     70.193        0.0035         0.219      12
   3  -64.22157     70.278        0.0007         0.296      11
   4  -64.22084     70.471        0.0025        -0.485      12
   5  -64.22148     70.351        0.0007        -0.165      13

VASP's OSZICAR for GaCu5, on the final 8×9×9 k-mesh:
       N       E                     dE             d eps       ncg     rms          rms(c)
DAV:   1    -0.650239190733E+02   -0.65024E+02   -0.49373E+00  7952   0.370E+01    0.108E+01
DAV:   2    -0.644960439373E+02    0.52788E+00   -0.55921E+00  6848   0.529E+01    0.663E+00
DAV:   3    -0.642236419834E+02    0.27240E+00   -0.15088E+00  7680   0.352E+01    0.333E+00
DAV:   4    -0.641934898571E+02    0.30152E-01   -0.21721E-01  7568   0.997E+00    0.248E+00
DAV:   5    -0.641974511836E+02   -0.39613E-02   -0.35014E-02  6368   0.190E+00    0.249E+00
DAV:   6    -0.642061883971E+02   -0.87372E-02   -0.78025E-03  8176   0.265E+00    0.296E+00
DAV:   7    -0.641987918752E+02    0.73965E-02   -0.11064E-01  6608   0.606E+00    0.786E+00
DAV:   8    -0.642394856315E+02   -0.40694E-01   -0.32031E-01  7200   0.660E+00    0.222E+01
DAV:   9    -0.641927252617E+02    0.46760E-01   -0.98828E-01  6960   0.130E+01    0.803E+00
DAV:  10    -0.641953034723E+02   -0.25782E-02   -0.87484E-02  6736   0.433E+00    0.171E+00
DAV:  11    -0.641951477138E+02    0.15576E-03   -0.61288E-03  7584   0.103E+00    0.139E+00
DAV:  12    -0.641950070831E+02    0.14063E-03   -0.30021E-04  7088   0.198E-01    0.121E+00
DAV:  13    -0.641949075890E+02    0.99494E-04   -0.99362E-04  7200   0.375E-01    0.280E-01
DAV:  14    -0.641949084404E+02   -0.85139E-06   -0.62345E-05  7504   0.672E-02    0.178E-01
DAV:  15    -0.641949066008E+02    0.18396E-05   -0.23315E-05  7600   0.540E-02    0.393E-02
DAV:  16    -0.641949085584E+02   -0.19576E-05   -0.13073E-06  3920   0.114E-02    0.131E-02
DAV:  17    -0.641949086495E+02   -0.91053E-07   -0.38226E-07  3392   0.537E-03
   1 F= -.64194909E+02 E0= -.64189615E+02  d E =-.105867E-01
